# A search for the first decomposition for F1-1: Ba3Sr2PbSe6O18

Its self-consistent runs, the preliminary ones and those for corrections included. Energies and band edges depend on the cutoff and k-points, and different programs and functionals share no zero
| Program | Functional | Cutoff (eV) | Cell | Å³/atom | k-points | Energy (eV) | Pressure (GPa) | Largest force (eV/Å) |
| --- | --- | --- | --- | --- | --- | --- | --- | --- |
| VASP | r2scan+rvv10 (spin) | 500 | Ba2Se2O6 | 17.486 | 12 | −138.80840 |  | 0.0664 |
| VASP | r2scan+rvv10 | 600 | Ba2Se2O6 | 17.115 | 11 | −138.82769 | 0.032 | 0.0084 |
| VASP | r2scan+rvv10 | 600 | Ba2Se2O6 | 17.115 | 42 | −138.82790 | 0.006 | 0.0078 |
| VASP | r2scan+rvv10 (spin) | 500 | Pb2Se2O6 | 15.970 | 14 | −185.67066 |  | 0.1150 |
| VASP | r2scan+rvv10 | 600 | Pb2Se2O6 | 15.567 | 11 | −185.69575 | 0.042 | 0.0100 |
| VASP | r2scan+rvv10 | 600 | Pb2Se2O6 | 15.567 | 48 | −185.69539 | 0.017 | 0.0103 |
| VASP | r2scan+rvv10 (spin) | 500 | Sr2Se2O6 | 15.346 | 14 | −123.10687 |  | 0.1273 |
| VASP | r2scan+rvv10 | 600 | Sr2Se2O6 | 15.009 | 11 | −123.12702 | −0.009 | 0.0089 |
| VASP | r2scan+rvv10 | 600 | Sr2Se2O6 | 15.009 | 48 | −123.12686 | −0.021 | 0.0090 |
| VASP | r2scan+rvv10 (spin) | 500 | Se8O18 | 13.117 | 6 | −231.99294 |  | 0.2208 |
| VASP | r2scan+rvv10 | 600 | Se8O18 | 12.328 | 6 | −232.18132 | −0.004 | 0.0160 |
| VASP | r2scan+rvv10 | 600 | Se8O18 | 12.328 | 15 | −232.18099 | −0.011 | 0.0160 |
| VASP | r2scan+rvv10 (spin) | 500 | Se8O16 | 15.414 | 7 | −223.52324 |  | 0.1769 |
| VASP | r2scan+rvv10 | 600 | Se8O16 | 14.462 | 5 | −223.63395 | 0.028 | 0.0123 |
| VASP | r2scan+rvv10 | 600 | Se8O16 | 14.462 | 12 | −223.63981 | 0.015 | 0.0177 |
| VASP | r2scan+rvv10 (spin) | 500 | Se8O16 | 15.807 | 9 | −223.33287 |  | 0.3603 |
| VASP | r2scan+rvv10 | 600 | Se8O16 | 14.481 | 6 | −223.62556 | −0.017 | 0.0227 |
| VASP | r2scan+rvv10 | 600 | Se8O16 | 14.481 | 16 | −223.63951 | −0.025 | 0.0261 |
| VASP | r2scan+rvv10 (spin) | 500 | Se4O8 | 15.164 | 10 | −111.67901 |  | 0.2497 |
| VASP | r2scan+rvv10 | 600 | Se4O8 | 13.922 | 8 | −111.76552 | −0.002 | 0.0061 |
| VASP | r2scan+rvv10 | 600 | Se4O8 | 13.926 | 10 | −111.76544 | 0.024 | 0.0018 |
| VASP | r2scan+rvv10 | 600 | Se4O8 | 13.926 | 30 | −111.77027 | −0.013 | 0.0024 |
| VASP | r2scan+rvv10 (spin) | 500 | Pb2O2 | 21.230 | 15 | −127.69111 |  | 0.1246 |
| VASP | r2scan+rvv10 | 600 | Pb2O2 | 19.862 | 9 | −127.71699 | 0.053 | 0.0000 |
| VASP | r2scan+rvv10 | 600 | Pb2O2 | 19.862 | 39 | −127.71954 | 0.024 | 0.0107 |
| VASP | r2scan+rvv10 (spin) | 500 | Sr1O1 | 17.213 | 10 | −31.40362 |  | 0.0000 |
| VASP | r2scan+rvv10 | 600 | Sr1O1 | 16.991 | 10 | −31.40399 | 0.029 | 0.0000 |
| VASP | r2scan+rvv10 | 600 | Sr1O1 | 16.991 | 29 | −31.40436 | 0.030 | 0.0000 |
| VASP | r2scan+rvv10 (spin) | 500 | Ba2Pb6O8 | 21.251 | 6 | −461.51691 |  | 0.1113 |
| VASP | r2scan+rvv10 | 600 | Ba2Pb6O8 | 20.364 | 4 | −461.57258 | 0.030 | 0.0054 |
| VASP | r2scan+rvv10 | 600 | Ba2Pb6O8 | 20.364 | 12 | −461.59064 | 0.006 | 0.0097 |
| VASP | r2scan+rvv10 (spin) | 500 | Sr4Se4O12 | 15.347 | 8 | −246.23506 |  | 0.1418 |
| VASP | r2scan+rvv10 | 600 | Sr4Se4O12 | 15.021 | 6 | −246.24660 | −0.024 | 0.0101 |
| VASP | r2scan+rvv10 | 600 | Sr4Se4O12 | 15.021 | 22 | −246.25183 | −0.007 | 0.0173 |
